# More states and competing phases in DFT: Ti2Sn3S7O28

DFT here is VASP in r²SCAN+rVV10.

S11, as DFT relaxed it:
P1; a 4.891, b 9.489, c 12.183, α 104.1, β 94.1, γ 97.0
Ti 0.529 0.465 0.745
Ti 0.337 0.555 0.153
Sn 0.183 0.182 0.494
Sn 0.704 0.016 0.907
Sn 0.107 0.655 0.422
S 0.643 0.843 0.358
S 0.302 0.283 0.936
S 0.076 0.683 0.705
S 0.731 0.144 0.671
S 0.851 0.652 0.013
S 0.526 0.423 0.365
S 0.129 0.037 0.167
O 0.577 0.244 0.959
O 0.181 0.703 0.595
O 0.614 0.982 0.339
O 0.460 0.802 0.443
O 0.011 0.819 0.770
O 0.102 0.150 0.888
O 0.679 0.553 0.067
O 0.589 0.287 0.384
O 0.562 0.121 0.561
O 0.605 0.044 0.734
O 0.728 0.552 0.434
O 0.801 0.802 0.048
O 0.309 0.636 0.767
O 0.932 0.842 0.411
O 0.312 0.380 0.857
O 0.834 0.564 0.672
O 0.204 0.364 0.044
O 0.597 0.724 0.252
O 0.514 0.423 0.244
O 0.012 0.115 0.646
O 0.153 0.645 0.048
O 0.256 0.455 0.411
O 0.803 0.590 0.890
O 0.749 0.299 0.739
O 0.330 0.378 0.623
O 0.100 0.588 0.253
O 0.927 0.121 0.132
O 0.340 0.003 0.093
Ti has 6 O at 1.69–2.14 Å; Sn has 3 or 6 O at 2.00–2.28 Å; S has 2 or 4 O at 1.42–1.52 Å.

The relaxation of S11 on the coarser k-mesh, printed by the script:
step   energy/eV  volume/Å³  force/(eV/Å)  pressure/GPa  cycles
   1   -387.6349    545.873        0.4075         1.552      12
   2  -387.62339    535.023        0.3862         2.127      13
   3  -387.65826    546.344        0.8407          0.54      13
   4   -387.6561    544.654        0.5724        -1.204      14
   5  -387.68231    544.211        0.1712        -0.408      15
   6  -387.68961    545.009        0.1813         0.514      14
   7  -387.70205    544.091        0.0924         0.004      13
   8  -387.70107    543.641        0.1202        -0.201      13
   9  -387.70331    543.704        0.0422        -0.091      14
  10  -387.70309    543.139        0.1342        -0.141      12
  11  -387.70351    542.674        0.0739        -0.052      13
  12  -387.70298    543.079        0.0478        -0.045      12
  13  -387.70422    542.569        0.0619        -0.034      13
  14  -387.70487    542.753        0.0829         -0.04      13
  15  -387.70644    543.896          0.08        -0.036      13
  16  -387.70462     545.64        0.6067        -0.283      13
  17  -387.70729    544.631        0.0575        -0.132      13
  18  -387.70719    544.898        0.4774        -0.345      14
  19  -387.70951    544.204         0.052         -0.14      12
  20  -387.70707     543.68        0.7504        -0.365      14
  21  -387.71162     543.23         0.134        -0.126      13
  22  -387.71122    542.427        0.6444        -0.246      13
  23  -387.71408    542.777        0.2147        -0.123      13
  24  -387.70888    541.245        0.9576        -0.289      14
  25  -387.71633    542.297        0.2242        -0.097      13
  26   -387.7138    540.819        0.8963        -0.276      14
  27   -387.7196    541.827        0.2585        -0.086      13
  28  -387.71824    540.783        0.9879         -0.28      14
  29   -387.7239    541.562        0.2938        -0.094      13
  30  -387.72308    540.839        0.9721        -0.271      14
  31  -387.72885     541.55        0.3154        -0.099      13
  32  -387.72927    541.266        0.9891        -0.279      13
  33  -387.73457    541.572        0.3532        -0.117      13
  34  -387.73349    541.703        0.9726        -0.366      14
  35   -387.7401    541.765        0.4223        -0.131      13
  36  -387.73784    542.111        1.0091        -0.418      15
  37   -387.7468    542.052        0.3827        -0.139      13
  38  -387.74382    542.543        0.8381        -0.414      15
  39  -387.75237    542.369        0.2921        -0.155      13
  40  -387.75082    542.624        0.7375        -0.257      14
  41  -387.75654    542.434        0.2151        -0.163      13
  42  -387.75846    542.434        0.2142        -0.188      13
  43  -387.73909    531.655        0.2034         0.407      13
  44  -387.76015    540.603        0.5621        -0.141      14
  45   -387.7643    540.298        0.1923         0.083      13
  46  -387.76648    540.853        0.1535        -0.038      13
  47  -387.76731    541.241        0.0196        -0.158      12

VASP's OSZICAR for S11, on the final 5×3×2 k-mesh:
       N       E                     dE             d eps       ncg     rms          rms(c)
DAV:   1    -0.387980622511E+03   -0.38798E+03   -0.70481E+00 11432   0.329E+01    0.418E+00
DAV:   2    -0.387795627603E+03    0.18499E+00   -0.11964E+00 11112   0.129E+01    0.283E+00
DAV:   3    -0.387756236696E+03    0.39391E-01   -0.24455E-01 11544   0.629E+00    0.201E+00
DAV:   4    -0.387764847162E+03   -0.86105E-02   -0.11767E-01 11776   0.302E+00    0.738E-01
DAV:   5    -0.387766975138E+03   -0.21280E-02   -0.24906E-02 11720   0.171E+00    0.326E-01
DAV:   6    -0.387767189297E+03   -0.21416E-03   -0.54433E-03 11776   0.845E-01    0.156E-01
DAV:   7    -0.387767281271E+03   -0.91974E-04   -0.17526E-03 11776   0.445E-01    0.875E-02
DAV:   8    -0.387767315491E+03   -0.34219E-04   -0.52269E-04 10664   0.232E-01    0.351E-02
DAV:   9    -0.387767297208E+03    0.18282E-04   -0.18223E-04  8944   0.131E-01    0.108E-02
DAV:  10    -0.387767307047E+03   -0.98384E-05   -0.35260E-05  6144   0.869E-02
   1 F= -.38776731E+03 E0= -.38776731E+03  d E =-.999469E-44

S12, as DFT relaxed it:
P1; a 4.933, b 9.534, c 12.313, α 104.9, β 95.6, γ 95.6
Ti 0.511 0.467 0.739
Ti 0.126 0.626 0.411
Sn 0.354 0.547 0.146
Sn 0.127 0.198 0.484
Sn 0.728 0.004 0.879
S 0.638 0.819 0.368
S 0.294 0.279 0.921
S 0.059 0.675 0.696
S 0.689 0.141 0.655
S 0.837 0.647 0.008
S 0.582 0.401 0.352
S 0.084 0.023 0.167
O 0.563 0.234 0.944
O 0.160 0.673 0.587
O 0.739 0.966 0.377
O 0.383 0.804 0.421
O 0.995 0.818 0.753
O 0.090 0.152 0.865
O 0.690 0.540 0.062
O 0.496 0.252 0.352
O 0.497 0.122 0.552
O 0.588 0.036 0.716
O 0.872 0.444 0.405
O 0.749 0.789 0.041
O 0.286 0.636 0.770
O 0.836 0.747 0.429
O 0.302 0.385 0.853
O 0.812 0.562 0.672
O 0.191 0.352 0.031
O 0.594 0.733 0.246
O 0.556 0.416 0.234
O 0.963 0.113 0.624
O 0.138 0.656 0.050
O 0.422 0.506 0.424
O 0.797 0.581 0.887
O 0.712 0.293 0.729
O 0.304 0.386 0.618
O 0.100 0.574 0.263
O 0.216 0.942 0.235
O 0.205 0.037 0.068
Ti has 6 O at 1.68–2.16 Å; Sn has 3 to 6 O at 1.98–2.59 Å; S has 2 or 4 O at 1.42–1.52 Å.

The relaxation of S12 on the coarser k-mesh, printed by the script:
step   energy/eV  volume/Å³  force/(eV/Å)  pressure/GPa  cycles
   1  -387.61292    553.576        0.3946         1.504      11
   2  -387.59778    542.571        0.3931         2.136      13
   3    -387.668    552.646         0.167        -0.262      13
   4  -387.66715    552.759        0.1237        -0.212      14
   5  -387.67632    552.693        0.0555          0.02      13
   6  -387.67565    552.483        0.0356        -0.033      13

VASP's OSZICAR for S12, on the final 5×3×2 k-mesh:
       N       E                     dE             d eps       ncg     rms          rms(c)
DAV:   1    -0.387842365094E+03   -0.38784E+03   -0.69896E+00 11464   0.352E+01    0.393E+00
DAV:   2    -0.387693993183E+03    0.14837E+00   -0.11343E+00 11216   0.119E+01    0.267E+00
DAV:   3    -0.387670061670E+03    0.23932E-01   -0.23333E-01 11720   0.568E+00    0.198E+00
DAV:   4    -0.387676201817E+03   -0.61401E-02   -0.89934E-02 11776   0.319E+00    0.663E-01
DAV:   5    -0.387677577830E+03   -0.13760E-02   -0.23608E-02 11736   0.180E+00    0.305E-01
DAV:   6    -0.387677812136E+03   -0.23431E-03   -0.53119E-03 11776   0.809E-01    0.143E-01
DAV:   7    -0.387677814124E+03   -0.19875E-05   -0.15736E-03 11776   0.438E-01    0.898E-02
DAV:   8    -0.387677825392E+03   -0.11269E-04   -0.52217E-04 11008   0.222E-01    0.299E-02
DAV:   9    -0.387677812459E+03    0.12933E-04   -0.14807E-04  8336   0.153E-01    0.911E-03
DAV:  10    -0.387677818637E+03   -0.61778E-05   -0.41216E-05  6336   0.837E-02
   1 F= -.38767782E+03 E0= -.38767782E+03  d E =-.513909E-13

S13, as DFT relaxed it:
P1; a 4.953, b 10.137, c 12.343, α 104.9, β 99.4, γ 97.7
Ti 0.882 0.465 0.731
Ti 0.135 0.616 0.408
Sn 0.331 0.565 0.144
Sn 0.934 0.201 0.468
Sn 0.571 0.046 0.876
S 0.660 0.807 0.380
S 0.172 0.301 0.916
S 0.405 0.661 0.692
S 0.458 0.163 0.645
S 0.802 0.656 0.003
S 0.558 0.405 0.337
S 0.299 0.998 0.159
O 0.451 0.268 0.931
O 0.232 0.659 0.581
O 0.798 0.947 0.409
O 0.407 0.791 0.428
O 0.576 0.795 0.750
O 0.967 0.171 0.874
O 0.644 0.559 0.057
O 0.463 0.261 0.327
O 0.551 0.140 0.536
O 0.155 0.154 0.624
O 0.860 0.444 0.391
O 0.709 0.785 0.018
O 0.580 0.553 0.666
O 0.844 0.722 0.429
O 0.144 0.387 0.837
O 0.207 0.623 0.764
O 0.115 0.380 0.029
O 0.589 0.747 0.253
O 0.524 0.431 0.223
O 0.520 0.053 0.700
O 0.107 0.682 0.064
O 0.416 0.497 0.414
O 0.782 0.575 0.885
O 0.597 0.301 0.725
O 0.951 0.387 0.604
O 0.094 0.579 0.259
O 0.139 0.973 0.241
O 0.171 0.054 0.071
Ti has 6 O at 1.67–2.12 Å; Sn has 3 to 6 O at 1.98–2.45 Å; S has 2 or 4 O at 1.42–1.53 Å.

The relaxation of S13 on the coarser k-mesh, printed by the script:
step   energy/eV  volume/Å³  force/(eV/Å)  pressure/GPa  cycles
   1  -387.46704    584.593        0.4386         1.449      13
   2  -387.46097    572.976        0.4506         1.835      13
   3  -387.52537    582.251        0.4532        -0.227      13
   4  -387.52065    582.103        0.1972        -0.412      13
   5  -387.53306    581.388        0.3534         0.061      13
   6   -387.5342    581.548         0.112        -0.061      13
   7  -387.53583    580.998        0.1567        -0.078      12
   8  -387.53662    580.602        0.1148        -0.044      12
   9  -387.53767    580.628        0.0196        -0.067      12

VASP's OSZICAR for S13, on the final 5×3×2 k-mesh:
       N       E                     dE             d eps       ncg     rms          rms(c)
DAV:   1    -0.387934347121E+03   -0.38793E+03   -0.70838E+00 11408   0.351E+01    0.482E+00
DAV:   2    -0.387606269678E+03    0.32808E+00   -0.14639E+00 11080   0.158E+01    0.312E+00
DAV:   3    -0.387531902930E+03    0.74367E-01   -0.32193E-01 11752   0.748E+00    0.202E+00
DAV:   4    -0.387537125897E+03   -0.52230E-02   -0.11079E-01 11776   0.315E+00    0.933E-01
DAV:   5    -0.387540036776E+03   -0.29109E-02   -0.31164E-02 11696   0.219E+00    0.361E-01
DAV:   6    -0.387539548950E+03    0.48783E-03   -0.71986E-03 11776   0.106E+00    0.178E-01
DAV:   7    -0.387539554799E+03   -0.58491E-05   -0.25889E-03 11776   0.533E-01    0.879E-02
DAV:   8    -0.387539601982E+03   -0.47182E-04   -0.75308E-04 11560   0.257E-01    0.497E-02
DAV:   9    -0.387539544844E+03    0.57138E-04   -0.27396E-04  9040   0.182E-01    0.225E-02
DAV:  10    -0.387539573472E+03   -0.28629E-04   -0.69876E-05  7136   0.104E-01    0.599E-03
DAV:  11    -0.387539567431E+03    0.60409E-05   -0.16842E-05  5440   0.727E-02
   1 F= -.38753957E+03 E0= -.38753957E+03  d E =-.559917E-15

S14, as DFT relaxed it:
P1; a 4.922, b 9.360, c 11.934, α 93.9, β 96.9, γ 92.2
Ti 0.078 0.439 0.727
Ti 0.870 0.574 0.122
Sn 0.789 0.173 0.497
Sn 0.794 0.948 0.853
Sn 0.638 0.633 0.383
S 0.114 0.834 0.318
S 0.919 0.298 0.956
S 0.586 0.649 0.660
S 0.319 0.124 0.706
S 0.355 0.661 0.956
S 0.134 0.413 0.351
S 0.461 0.082 0.147
O 0.200 0.283 0.997
O 0.707 0.672 0.552
O 0.201 0.981 0.316
O 0.851 0.825 0.372
O 0.489 0.782 0.703
O 0.750 0.162 0.944
O 0.197 0.596 0.039
O 0.063 0.267 0.373
O 0.177 0.099 0.589
O 0.188 0.040 0.785
O 0.430 0.442 0.399
O 0.275 0.803 0.932
O 0.823 0.604 0.738
O 0.311 0.756 0.396
O 0.883 0.363 0.844
O 0.364 0.536 0.636
O 0.777 0.395 0.035
O 0.079 0.754 0.207
O 0.101 0.442 0.232
O 0.606 0.082 0.704
O 0.654 0.672 0.007
O 0.979 0.515 0.418
O 0.338 0.561 0.856
O 0.328 0.279 0.743
O 0.889 0.357 0.608
O 0.631 0.586 0.219
O 0.548 0.205 0.223
O 0.653 0.970 0.139
Ti has 6 O at 1.71–2.12 Å; Sn has 3 to 6 O at 1.97–2.58 Å; S has 2 or 4 O at 1.42–1.52 Å.

The relaxation of S14 on the coarser k-mesh, printed by the script:
step   energy/eV  volume/Å³  force/(eV/Å)  pressure/GPa  cycles
   1  -387.60574    544.954        0.4073         1.527      11
   2  -387.59313    534.124        0.4082         2.098      13
   3  -387.62712    546.203        1.2205        -0.017      13
   4  -387.59824    542.917        0.5654         -0.98      13
   5  -387.64519    543.821        0.6397        -0.166      15
   6  -387.65653    545.006        0.2238        -0.256      14
   7  -387.66366    543.794        0.0563           0.1      13
   8  -387.66449    543.921        0.0354         0.017      13

VASP's OSZICAR for S14, on the final 5×3×2 k-mesh:
       N       E                     dE             d eps       ncg     rms          rms(c)
DAV:   1    -0.387937520354E+03   -0.38794E+03   -0.70613E+00 11456   0.303E+01    0.441E+00
DAV:   2    -0.387701254000E+03    0.23627E+00   -0.12451E+00 11088   0.133E+01    0.289E+00
DAV:   3    -0.387654498165E+03    0.46756E-01   -0.24649E-01 11608   0.649E+00    0.200E+00
DAV:   4    -0.387662731177E+03   -0.82330E-02   -0.10987E-01 11776   0.302E+00    0.679E-01
DAV:   5    -0.387664220808E+03   -0.14896E-02   -0.24761E-02 11704   0.176E+00    0.324E-01
DAV:   6    -0.387664560736E+03   -0.33993E-03   -0.52278E-03 11776   0.826E-01    0.140E-01
DAV:   7    -0.387664641427E+03   -0.80691E-04   -0.15558E-03 11768   0.424E-01    0.833E-02
DAV:   8    -0.387664664912E+03   -0.23484E-04   -0.42405E-04 10744   0.212E-01    0.366E-02
DAV:   9    -0.387664653357E+03    0.11555E-04   -0.15924E-04  9032   0.119E-01    0.117E-02
DAV:  10    -0.387664660565E+03   -0.72080E-05   -0.24544E-05  5752   0.789E-02
   1 F= -.38766466E+03 E0= -.38766466E+03  d E =-.413881E-59

S16, as DFT relaxed it:
P1; a 4.910, b 10.053, c 12.298, α 103.6, β 98.9, γ 99.6
Ti 0.897 0.473 0.737
Ti 0.298 0.567 0.146
Sn 0.934 0.204 0.479
Sn 0.514 0.048 0.893
Sn 0.133 0.618 0.416
S 0.661 0.807 0.375
S 0.142 0.304 0.925
S 0.431 0.671 0.696
S 0.529 0.164 0.654
S 0.799 0.660 0.002
S 0.530 0.397 0.332
S 0.044 0.027 0.149
O 0.417 0.266 0.947
O 0.232 0.670 0.588
O 0.824 0.944 0.394
O 0.398 0.808 0.423
O 0.607 0.808 0.745
O 0.920 0.176 0.882
O 0.607 0.574 0.053
O 0.425 0.250 0.314
O 0.340 0.162 0.547
O 0.391 0.071 0.714
O 0.837 0.433 0.388
O 0.741 0.798 0.013
O 0.600 0.563 0.664
O 0.815 0.721 0.438
O 0.141 0.389 0.843
O 0.239 0.633 0.771
O 0.091 0.389 0.034
O 0.588 0.734 0.252
O 0.504 0.444 0.227
O 0.785 0.122 0.622
O 0.099 0.673 0.064
O 0.394 0.479 0.419
O 0.780 0.582 0.884
O 0.597 0.310 0.731
O 0.986 0.394 0.615
O 0.087 0.579 0.248
O 0.282 0.004 0.098
O 0.867 0.110 0.102
Ti has 6 O at 1.69–2.09 Å; Sn has 3 to 6 O at 1.98–2.51 Å; S has 2 or 4 O at 1.43–1.52 Å.

The relaxation of S16 on the coarser k-mesh, printed by the script:
step   energy/eV  volume/Å³  force/(eV/Å)  pressure/GPa  cycles
   1  -387.43511    577.172        0.3739         1.478      13
   2  -387.43175    565.701        0.3829         1.923      15
   3  -387.48581    572.407         0.502        -0.299      15
   4  -387.47024    570.164        0.5667         -0.71      13
   5  -387.49017    573.747        0.2932        -0.032      14
   6  -387.50202     572.15        0.2318         0.095      13
   7  -387.50375    572.392         0.151        -0.137      13
   8  -387.50477    572.481        0.1694        -0.155      13
   9  -387.50604    571.637        0.0744        -0.025      12
  10  -387.50672    571.198        0.0862        -0.122      12
  11  -387.50664    569.311        0.1523        -0.045      12
  12  -387.50704    570.486        0.0507        -0.079      13
  13  -387.50741    570.109         0.105        -0.048      12
  14  -387.50842    569.991        0.1197        -0.068      14
  15  -387.50356     569.78        0.5148        -0.243      16
  16  -387.50638    570.332        0.3657         0.048      13
  17  -387.51014    570.717        0.1121        -0.044      13
  18  -387.51089    571.133        0.0926        -0.103      12
  19  -387.51178    571.086        0.0683        -0.096      13
  20  -387.51202    571.361         0.069        -0.101      14
  21  -387.51315    571.309        0.0461        -0.127      12
  22  -387.51404    570.455        0.0986        -0.076      12
  23  -387.51318     569.94        0.0316        -0.044      14

VASP's OSZICAR for S16, on the final 5×3×2 k-mesh:
       N       E                     dE             d eps       ncg     rms          rms(c)
DAV:   1    -0.387653582197E+03   -0.38765E+03   -0.70318E+00 11520   0.326E+01    0.386E+00
DAV:   2    -0.387526768397E+03    0.12681E+00   -0.10893E+00 11440   0.119E+01    0.263E+00
DAV:   3    -0.387505256767E+03    0.21512E-01   -0.22489E-01 11720   0.552E+00    0.196E+00
DAV:   4    -0.387512268784E+03   -0.70120E-02   -0.88690E-02 11776   0.305E+00    0.674E-01
DAV:   5    -0.387513634576E+03   -0.13658E-02   -0.21931E-02 11768   0.163E+00    0.303E-01
DAV:   6    -0.387513879839E+03   -0.24526E-03   -0.49635E-03 11768   0.769E-01    0.148E-01
DAV:   7    -0.387513899424E+03   -0.19585E-04   -0.14438E-03 11776   0.405E-01    0.933E-02
DAV:   8    -0.387513913283E+03   -0.13859E-04   -0.49182E-04 11320   0.218E-01    0.303E-02
DAV:   9    -0.387513891670E+03    0.21613E-04   -0.13209E-04  8208   0.137E-01    0.105E-02
DAV:  10    -0.387513905256E+03   -0.13586E-04   -0.32938E-05  6096   0.804E-02    0.454E-03
DAV:  11    -0.387513897875E+03    0.73815E-05   -0.10802E-05  5288   0.560E-02
   1 F= -.38751390E+03 E0= -.38751390E+03  d E =-.916669E-46

S20, as DFT relaxed it:
P1; a 4.989, b 9.384, c 12.168, α 104.0, β 91.7, γ 94.5
Ti 0.475 0.460 0.734
Ti 0.378 0.546 0.148
Sn 0.193 0.166 0.492
Sn 0.713 0.010 0.904
Sn 0.110 0.642 0.413
S 0.632 0.829 0.360
S 0.289 0.278 0.931
S 0.010 0.673 0.692
S 0.728 0.146 0.670
S 0.671 0.657 0.005
S 0.587 0.407 0.351
S 0.138 0.040 0.171
O 0.562 0.239 0.948
O 0.147 0.676 0.584
O 0.696 0.969 0.337
O 0.367 0.828 0.416
O 0.948 0.818 0.749
O 0.100 0.146 0.897
O 0.742 0.539 0.060
O 0.505 0.262 0.365
O 0.580 0.118 0.559
O 0.599 0.051 0.736
O 0.878 0.444 0.393
O 0.834 0.794 0.044
O 0.208 0.618 0.762
O 0.832 0.795 0.444
O 0.275 0.366 0.845
O 0.765 0.567 0.661
O 0.206 0.372 0.040
O 0.626 0.706 0.259
O 0.557 0.411 0.231
O 0.009 0.115 0.651
O 0.380 0.673 0.044
O 0.442 0.524 0.425
O 0.665 0.605 0.881
O 0.724 0.304 0.731
O 0.303 0.371 0.611
O 0.129 0.590 0.245
O 0.927 0.123 0.143
O 0.347 0.010 0.092
Ti has 6 O at 1.70–2.13 Å; Sn has 4 or 6 O at 2.00–2.65 Å; S has 2 or 4 O at 1.42–1.55 Å.

The relaxation of S20 on the coarser k-mesh, printed by the script:
step   energy/eV  volume/Å³  force/(eV/Å)  pressure/GPa  cycles
   1  -387.34275    552.883        0.3855         1.495      13
   2  -387.33288    541.892        0.3851         1.952      13
   3  -387.39499    551.097        0.3761        -0.174      13
   4  -387.38454    550.357        0.4212        -0.568      13
   5  -387.40067    550.803        0.2444        -0.048      13
   6  -387.40219    550.013        0.1719         0.047      13
   7  -387.40467    550.299        0.0325        -0.085      12

VASP's OSZICAR for S20, on the final 5×3×2 k-mesh:
       N       E                     dE             d eps       ncg     rms          rms(c)
DAV:   1    -0.387575289536E+03   -0.38758E+03   -0.69494E+00 11464   0.334E+01    0.399E+00
DAV:   2    -0.387428730025E+03    0.14656E+00   -0.11223E+00 11160   0.124E+01    0.271E+00
DAV:   3    -0.387397545612E+03    0.31184E-01   -0.23639E-01 11648   0.604E+00    0.198E+00
DAV:   4    -0.387405296458E+03   -0.77508E-02   -0.10239E-01 11776   0.320E+00    0.721E-01
DAV:   5    -0.387407147256E+03   -0.18508E-02   -0.22905E-02 11728   0.164E+00    0.327E-01
DAV:   6    -0.387407435578E+03   -0.28832E-03   -0.50928E-03 11776   0.786E-01    0.149E-01
DAV:   7    -0.387407467695E+03   -0.32116E-04   -0.14860E-03 11776   0.400E-01    0.932E-02
DAV:   8    -0.387407472847E+03   -0.51523E-05   -0.48655E-04 10712   0.235E-01    0.322E-02
DAV:   9    -0.387407445298E+03    0.27549E-04   -0.14702E-04  8624   0.139E-01    0.104E-02
DAV:  10    -0.387407458248E+03   -0.12950E-04   -0.33484E-05  6208   0.777E-02    0.418E-03
DAV:  11    -0.387407450689E+03    0.75593E-05   -0.10504E-05  5264   0.526E-02
   1 F= -.38740745E+03 E0= -.38740745E+03  d E =-.290236E-14

S24, as DFT relaxed it:
P1; a 4.985, b 10.306, c 12.008, α 73.3, β 82.5, γ 76.3
Ti 0.032 0.538 0.744
Ti 0.228 0.435 0.154
Sn 0.236 0.789 0.477
Sn 0.496 0.952 0.899
Sn 0.482 0.365 0.428
S 0.110 0.183 0.377
S 0.103 0.699 0.937
S 0.229 0.290 0.705
S 0.627 0.836 0.652
S 0.792 0.357 0.001
S 0.883 0.582 0.358
S 0.879 0.993 0.164
O 0.804 0.739 0.959
O 0.966 0.389 0.668
O 0.074 0.046 0.392
O 0.370 0.182 0.427
O 0.199 0.149 0.752
O 0.224 0.821 0.881
O 0.909 0.431 0.066
O 0.856 0.727 0.343
O 0.805 0.860 0.544
O 0.670 0.920 0.726
O 0.624 0.540 0.423
O 0.944 0.218 0.011
O 0.323 0.350 0.789
O 0.885 0.262 0.443
O 0.169 0.606 0.859
O 0.446 0.297 0.604
O 0.239 0.623 0.047
O 0.111 0.260 0.252
O 0.923 0.541 0.249
O 0.338 0.869 0.622
O 0.497 0.353 0.052
O 0.110 0.502 0.436
O 0.767 0.443 0.881
O 0.697 0.685 0.719
O 0.212 0.615 0.624
O 0.461 0.419 0.256
O 0.022 0.920 0.080
O 0.582 0.018 0.172
Ti has 6 O at 1.69–2.13 Å; Sn has 4 or 6 O at 1.99–2.57 Å; S has 2 or 4 O at 1.42–1.52 Å.

The relaxation of S24 on the coarser k-mesh, printed by the script:
step   energy/eV  volume/Å³  force/(eV/Å)  pressure/GPa  cycles
   1  -387.25662    579.851        0.4197         1.431      12
   2  -387.26325    568.325        0.4096         1.814      13
   3  -387.29276    575.061        0.7824        -0.312      13
   4  -387.29357    576.673         0.287        -1.093      13
   5   -387.3138    574.311        0.1846        -0.003      14
   6   -387.3227     572.52        0.1135         0.341      14
   7  -387.32644    573.503        0.0811        -0.007      13
   8  -387.32642    573.515        0.0647         -0.15      12
   9  -387.32737    572.721        0.0072        -0.013      12

VASP's OSZICAR for S24, on the final 5×3×2 k-mesh:
       N       E                     dE             d eps       ncg     rms          rms(c)
DAV:   1    -0.387423995615E+03   -0.38742E+03   -0.71532E+00 11656   0.317E+01    0.369E+00
DAV:   2    -0.387337297878E+03    0.86698E-01   -0.10076E+00 11536   0.109E+01    0.257E+00
DAV:   3    -0.387322639541E+03    0.14658E-01   -0.20258E-01 11752   0.515E+00    0.195E+00
DAV:   4    -0.387329067027E+03   -0.64275E-02   -0.83518E-02 11776   0.297E+00    0.618E-01
DAV:   5    -0.387329853227E+03   -0.78620E-03   -0.19936E-02 11760   0.157E+00    0.286E-01
DAV:   6    -0.387330205435E+03   -0.35221E-03   -0.46777E-03 11776   0.720E-01    0.126E-01
DAV:   7    -0.387330241480E+03   -0.36045E-04   -0.12154E-03 11776   0.361E-01    0.947E-02
DAV:   8    -0.387330236976E+03    0.45042E-05   -0.41337E-04 10736   0.210E-01    0.262E-02
DAV:   9    -0.387330224807E+03    0.12169E-04   -0.11835E-04  7832   0.141E-01    0.748E-03
DAV:  10    -0.387330235185E+03   -0.10378E-04   -0.34466E-05  6176   0.819E-02
   1 F= -.38733024E+03 E0= -.38733024E+03  d E =-.170497E-18

S27, as DFT relaxed it:
P1; a 7.588, b 9.031, c 9.381, α 81.8, β 71.8, γ 69.8
Ti 0.322 0.563 0.578
Ti 0.582 0.990 0.432
Sn 0.068 0.163 0.569
Sn 0.485 0.497 0.044
Sn 0.242 0.108 0.039
S 0.321 0.861 0.744
S 0.631 0.656 0.290
S 0.121 0.475 0.365
S 0.591 0.214 0.680
S 0.026 0.411 0.825
S 0.049 0.866 0.400
S 0.744 0.168 0.112
O 0.569 0.574 0.440
O 0.333 0.696 0.734
O 0.480 0.386 0.682
O 0.276 0.444 0.461
O 0.128 0.835 0.243
O 0.568 0.827 0.326
O 0.316 0.887 0.895
O 0.509 0.650 0.197
O 0.119 0.271 0.725
O 0.490 0.129 0.800
O 0.251 0.395 0.224
O 0.785 0.199 0.701
O 0.836 0.594 0.222
O 0.495 0.888 0.633
O 0.626 0.157 0.531
O 0.346 0.110 0.444
O 0.180 0.758 0.491
O 0.687 0.331 0.164
O 0.735 0.060 0.250
O 0.855 0.849 0.469
O 0.086 0.546 0.738
O 0.114 0.364 0.950
O 0.816 0.457 0.867
O 0.137 0.965 0.709
O 0.037 0.032 0.421
O 0.612 0.162 0.033
O 0.950 0.116 0.020
O 0.994 0.371 0.453
Ti has 6 O at 1.72–2.13 Å; Sn has 4 or 6 O at 1.99–2.47 Å; S has 3 or 4 O at 1.42–1.62 Å.

The relaxation of S27 on the coarser k-mesh, printed by the script:
step   energy/eV  volume/Å³  force/(eV/Å)  pressure/GPa  cycles
   1  -387.49307    571.305        0.3696          1.68      12
   2  -387.47218    559.948        0.3809         2.133      16
   3  -387.54802    574.485        0.1714        -0.289      19
   4   -387.5441    571.658        0.1083        -0.259      16
   5  -387.55591    572.114        0.0403         0.034      14
   6  -387.55644    572.045        0.0677         0.005      12
   7  -387.55778    572.556        0.0346        -0.069      14

VASP's OSZICAR for S27, on the final 4×3×3 k-mesh:
       N       E                     dE             d eps       ncg     rms          rms(c)
DAV:   1    -0.387948725316E+03   -0.38795E+03   -0.70887E+00 13448   0.331E+01    0.479E+00
DAV:   2    -0.387598253136E+03    0.35047E+00   -0.14164E+00 13376   0.156E+01    0.284E+00
DAV:   3    -0.387551496786E+03    0.46756E-01   -0.28458E-01 13728   0.676E+00    0.194E+00
DAV:   4    -0.387560449928E+03   -0.89531E-02   -0.12016E-01 13984   0.374E+00    0.608E-01
DAV:   5    -0.387561318466E+03   -0.86854E-03   -0.28411E-02 13960   0.203E+00    0.368E-01
DAV:   6    -0.387561894482E+03   -0.57602E-03   -0.66678E-03 13984   0.843E-01    0.111E-01
DAV:   7    -0.387561971312E+03   -0.76830E-04   -0.15591E-03 13984   0.383E-01    0.886E-02
DAV:   8    -0.387561983249E+03   -0.11937E-04   -0.37509E-04 12912   0.207E-01    0.396E-02
DAV:   9    -0.387561969458E+03    0.13790E-04   -0.13707E-04  9568   0.124E-01    0.110E-02
DAV:  10    -0.387561973034E+03   -0.35754E-05   -0.33582E-05  7112   0.834E-02
   1 F= -.38756197E+03 E0= -.38756197E+03  d E =-.489397E-42

S28, as DFT relaxed it:
P1; a 8.163, b 8.926, c 9.259, α 97.8, β 115.5, γ 107.1
Ti 0.808 0.062 0.810
Ti 0.786 0.196 0.321
Sn 0.286 0.614 0.047
Sn 0.771 0.669 0.542
Sn 0.531 0.344 0.711
S 0.517 0.910 0.959
S 0.945 0.757 0.946
S 0.102 0.332 0.188
S 0.059 0.068 0.606
S 0.497 0.912 0.408
S 0.090 0.511 0.650
S 0.607 0.434 0.134
O 0.409 0.443 0.080
O 0.764 0.579 0.270
O 0.107 0.466 0.805
O 0.244 0.501 0.619
O 0.712 0.206 0.778
O 0.487 0.770 0.289
O 0.625 0.898 0.574
O 0.312 0.908 0.383
O 0.591 0.283 0.191
O 0.635 0.407 0.989
O 0.886 0.391 0.515
O 0.079 0.675 0.663
O 0.949 0.891 0.520
O 0.291 0.356 0.318
O 0.101 0.475 0.116
O 0.011 0.151 0.471
O 0.958 0.323 0.249
O 0.271 0.114 0.699
O 0.475 0.734 0.973
O 0.614 0.069 0.394
O 0.163 0.782 0.021
O 0.689 0.014 0.141
O 0.016 0.179 0.047
O 0.902 0.803 0.074
O 0.921 0.862 0.830
O 0.993 0.128 0.721
O 0.620 0.916 0.858
O 0.830 0.585 0.836
Ti has 6 O at 1.69–2.23 Å; Sn has 4 or 6 O at 2.02–2.51 Å; S has 3 or 4 O at 1.41–1.56 Å.

The relaxation of S28 on the coarser k-mesh, printed by the script:
step   energy/eV  volume/Å³  force/(eV/Å)  pressure/GPa  cycles
   1  -387.43083    551.727        0.3916         1.709      11
   2  -387.40692    562.824        0.4293         0.798      13
   3  -387.48293    554.901        0.2122        -0.257      15
   4  -387.47947    554.084        0.1718        -0.261      16
   5  -387.49279    555.274         0.116         0.091      15
   6  -387.49374    554.637        0.0784        -0.024      14
   7  -387.49553    554.306          0.09        -0.076      14
   8  -387.49587    554.746        0.0821        -0.051      12
   9  -387.49705    554.727        0.0241         -0.05      12

VASP's OSZICAR for S28, on the final 4×3×3 k-mesh:
       N       E                     dE             d eps       ncg     rms          rms(c)
DAV:   1    -0.387479994297E+03   -0.38748E+03   -0.73776E+00 13328   0.309E+01    0.328E+00
DAV:   2    -0.387500487598E+03   -0.20493E-01   -0.10259E+00 13960   0.952E+00    0.255E+00
DAV:   3    -0.387489799657E+03    0.10688E-01   -0.16989E-01 13888   0.454E+00    0.200E+00
DAV:   4    -0.387496229263E+03   -0.64296E-02   -0.76901E-02 13984   0.318E+00    0.545E-01
DAV:   5    -0.387497172964E+03   -0.94370E-03   -0.17408E-02 13912   0.120E+00    0.293E-01
DAV:   6    -0.387497416034E+03   -0.24307E-03   -0.39678E-03 13984   0.625E-01    0.107E-01
DAV:   7    -0.387497445677E+03   -0.29642E-04   -0.87272E-04 13856   0.308E-01    0.745E-02
DAV:   8    -0.387497378077E+03    0.67600E-04   -0.27405E-04 11848   0.169E-01    0.126E-02
DAV:   9    -0.387497377339E+03    0.73822E-06   -0.66494E-05  8152   0.990E-02
   1 F= -.38749738E+03 E0= -.38749738E+03  d E =-.102794E-62

S30, as DFT relaxed it:
P1; a 4.920, b 9.424, c 12.387, α 75.6, β 80.6, γ 84.0
Ti 0.060 0.457 0.265
Ti 0.286 0.657 0.586
Sn 0.482 0.544 0.857
Sn 0.241 0.178 0.515
Sn 0.932 0.988 0.108
S 0.711 0.838 0.652
S 0.367 0.266 0.075
S 0.496 0.676 0.306
S 0.800 0.137 0.337
S 0.901 0.639 0.998
S 0.821 0.432 0.632
S 0.620 0.090 0.851
O 0.104 0.224 0.056
O 0.338 0.696 0.414
O 0.749 0.981 0.663
O 0.951 0.781 0.580
O 0.598 0.814 0.239
O 0.541 0.136 0.121
O 0.085 0.529 0.944
O 0.780 0.291 0.615
O 0.911 0.113 0.444
O 0.952 0.035 0.273
O 0.645 0.550 0.568
O 0.978 0.785 0.947
O 0.305 0.625 0.243
O 0.470 0.836 0.594
O 0.330 0.371 0.147
O 0.723 0.561 0.333
O 0.525 0.336 0.961
O 0.680 0.735 0.765
O 0.764 0.431 0.755
O 0.505 0.111 0.362
O 0.610 0.615 0.981
O 0.109 0.470 0.589
O 0.900 0.594 0.119
O 0.831 0.292 0.271
O 0.184 0.371 0.385
O 0.261 0.595 0.731
O 0.902 0.108 0.861
O 0.475 0.988 0.944
Ti has 6 O at 1.69–2.15 Å; Sn has 3 to 6 O at 1.98–2.53 Å; S has 2 or 4 O at 1.43–1.52 Å.

The relaxation of S30 on the coarser k-mesh, printed by the script:
step   energy/eV  volume/Å³  force/(eV/Å)  pressure/GPa  cycles
   1  -387.25202    551.978        0.3941         1.522      11
   2  -387.24825    541.008        0.3879         1.992      13
   3  -387.30516    549.436        0.6563        -0.422      13
   4  -387.28975    547.527        0.3737        -0.571      13
   5  -387.30925    549.749        0.3849        -0.059      14
   6   -387.3185    548.475        0.3728         0.173      14
   7  -387.32639    547.593        0.1651        -0.027      13
   8  -387.32527    547.933        0.3412        -0.178      13
   9  -387.32922    547.662        0.0311        -0.014      12

VASP's OSZICAR for S30, on the final 5×3×2 k-mesh:
       N       E                     dE             d eps       ncg     rms          rms(c)
DAV:   1    -0.387437279256E+03   -0.38744E+03   -0.70349E+00 11520   0.339E+01    0.364E+00
DAV:   2    -0.387341288049E+03    0.95991E-01   -0.10577E+00 11576   0.116E+01    0.256E+00
DAV:   3    -0.387325062274E+03    0.16226E-01   -0.20848E-01 11704   0.529E+00    0.194E+00
DAV:   4    -0.387331050316E+03   -0.59880E-02   -0.81530E-02 11776   0.318E+00    0.661E-01
DAV:   5    -0.387332483655E+03   -0.14333E-02   -0.21598E-02 11736   0.156E+00    0.283E-01
DAV:   6    -0.387332870903E+03   -0.38725E-03   -0.49528E-03 11776   0.753E-01    0.126E-01
DAV:   7    -0.387332903475E+03   -0.32572E-04   -0.13604E-03 11776   0.390E-01    0.959E-02
DAV:   8    -0.387332894845E+03    0.86295E-05   -0.47586E-04 11144   0.221E-01    0.237E-02
DAV:   9    -0.387332886335E+03    0.85100E-05   -0.13742E-04  8080   0.152E-01    0.797E-03
DAV:  10    -0.387332889741E+03   -0.34058E-05   -0.41915E-05  6584   0.848E-02
   1 F= -.38733289E+03 E0= -.38733289E+03  d E =-.235592E-49

S25, as DFT relaxed it:
P1; a 7.587, b 9.057, c 9.149, α 84.5, β 72.4, γ 70.3
Ti 0.077 0.160 0.551
Ti 0.582 0.983 0.421
Sn 0.326 0.560 0.575
Sn 0.448 0.512 0.024
Sn 0.219 0.126 0.048
S 0.319 0.871 0.737
S 0.635 0.645 0.285
S 0.125 0.466 0.362
S 0.597 0.212 0.681
S 0.019 0.413 0.818
S 0.047 0.863 0.388
S 0.769 0.189 0.137
O 0.590 0.573 0.444
O 0.320 0.705 0.738
O 0.481 0.384 0.692
O 0.305 0.417 0.432
O 0.169 0.760 0.483
O 0.555 0.820 0.314
O 0.317 0.904 0.889
O 0.514 0.611 0.203
O 0.105 0.279 0.707
O 0.507 0.133 0.812
O 0.226 0.416 0.199
O 0.795 0.202 0.681
O 0.839 0.596 0.212
O 0.500 0.879 0.622
O 0.607 0.152 0.534
O 0.333 0.097 0.445
O 0.025 0.028 0.423
O 0.808 0.286 0.230
O 0.706 0.059 0.232
O 0.851 0.845 0.445
O 0.070 0.551 0.733
O 0.120 0.366 0.938
O 0.810 0.459 0.875
O 0.145 0.974 0.695
O 0.136 0.833 0.227
O 0.608 0.270 0.069
O 0.948 0.110 0.014
O 0.023 0.341 0.432
Ti has 6 O at 1.78–2.07 Å; Sn has 4 or 6 O at 2.00–2.58 Å; S has 3 or 4 O at 1.42–1.59 Å.

The relaxation of S25 on the coarser k-mesh, printed by the script:
step   energy/eV  volume/Å³  force/(eV/Å)  pressure/GPa  cycles
   1   -387.5901     562.79        0.3494          1.72      11
   2  -387.56613    551.604        0.3546         2.272      14
   3  -387.64006    565.281        0.0864        -0.237      19
   4   -387.6379    563.963         0.091        -0.217      15
   5  -387.64511    564.243        0.0333         0.044      13

VASP's OSZICAR for S25, on the final 4×3×3 k-mesh:
       N       E                     dE             d eps       ncg     rms          rms(c)
DAV:   1    -0.388091955474E+03   -0.38809E+03   -0.71167E+00 13608   0.347E+01    0.502E+00
DAV:   2    -0.387695606392E+03    0.39635E+00   -0.15532E+00 13304   0.174E+01    0.305E+00
DAV:   3    -0.387636212666E+03    0.59394E-01   -0.33163E-01 13840   0.662E+00    0.201E+00
DAV:   4    -0.387643343442E+03   -0.71308E-02   -0.11040E-01 13984   0.314E+00    0.763E-01
DAV:   5    -0.387645626771E+03   -0.22833E-02   -0.24999E-02 13832   0.195E+00    0.418E-01
DAV:   6    -0.387646132214E+03   -0.50544E-03   -0.69120E-03 13976   0.102E+00    0.957E-02
DAV:   7    -0.387646266101E+03   -0.13389E-03   -0.16218E-03 13976   0.389E-01    0.965E-02
DAV:   8    -0.387646287295E+03   -0.21194E-04   -0.40561E-04 13120   0.223E-01    0.618E-02
DAV:   9    -0.387646271933E+03    0.15363E-04   -0.20683E-04 10840   0.144E-01    0.161E-02
DAV:  10    -0.387646278762E+03   -0.68290E-05   -0.39324E-05  7280   0.889E-02
   1 F= -.38764628E+03 E0= -.38764628E+03  d E =-.939285E-15

S26, as DFT relaxed it:
P1; a 7.574, b 9.052, c 9.403, α 81.6, β 72.0, γ 69.8
Ti 0.077 0.163 0.557
Ti 0.583 0.990 0.434
Sn 0.326 0.563 0.580
Sn 0.481 0.503 0.046
Sn 0.245 0.111 0.034
S 0.318 0.864 0.742
S 0.634 0.658 0.293
S 0.135 0.471 0.364
S 0.596 0.209 0.682
S 0.021 0.406 0.814
S 0.046 0.877 0.397
S 0.740 0.179 0.113
O 0.590 0.572 0.445
O 0.325 0.697 0.742
O 0.481 0.381 0.697
O 0.304 0.425 0.442
O 0.180 0.771 0.485
O 0.571 0.829 0.329
O 0.313 0.891 0.892
O 0.501 0.651 0.211
O 0.113 0.272 0.710
O 0.501 0.119 0.801
O 0.246 0.404 0.213
O 0.794 0.192 0.687
O 0.837 0.599 0.218
O 0.500 0.880 0.632
O 0.608 0.162 0.534
O 0.332 0.102 0.454
O 0.024 0.041 0.428
O 0.694 0.339 0.164
O 0.711 0.073 0.251
O 0.853 0.854 0.463
O 0.068 0.549 0.728
O 0.116 0.361 0.935
O 0.811 0.448 0.860
O 0.143 0.969 0.700
O 0.122 0.854 0.240
O 0.606 0.184 0.029
O 0.946 0.115 0.027
O 0.019 0.353 0.445
Ti has 6 O at 1.78–2.07 Å; Sn has 4 or 6 O at 2.00–2.50 Å; S has 3 or 4 O at 1.42–1.58 Å.

The relaxation of S26 on the coarser k-mesh, printed by the script:
step   energy/eV  volume/Å³  force/(eV/Å)  pressure/GPa  cycles
   1  -387.53646    574.781        0.3592         1.681      11
   2  -387.52025    563.352        0.3614         2.125      16
   3  -387.59036    576.433        0.1628        -0.035      18
   4  -387.58746    574.108        0.1115        -0.273      15
   5  -387.59737    574.139        0.0532        -0.035      13
   6  -387.59737    574.616         0.114        -0.128      14
   7  -387.59979    574.657        0.0325        -0.109      12

VASP's OSZICAR for S26, on the final 4×3×3 k-mesh:
       N       E                     dE             d eps       ncg     rms          rms(c)
DAV:   1    -0.388017907714E+03   -0.38802E+03   -0.70498E+00 13616   0.353E+01    0.493E+00
DAV:   2    -0.387647881192E+03    0.37003E+00   -0.15224E+00 13272   0.173E+01    0.301E+00
DAV:   3    -0.387591134720E+03    0.56746E-01   -0.33012E-01 13808   0.660E+00    0.199E+00
DAV:   4    -0.387598285931E+03   -0.71512E-02   -0.11194E-01 13984   0.323E+00    0.756E-01
DAV:   5    -0.387600583502E+03   -0.22976E-02   -0.25418E-02 13848   0.193E+00    0.409E-01
DAV:   6    -0.387600966604E+03   -0.38310E-03   -0.70364E-03 13960   0.104E+00    0.968E-02
DAV:   7    -0.387601129828E+03   -0.16322E-03   -0.16815E-03 13984   0.381E-01    0.101E-01
DAV:   8    -0.387601158185E+03   -0.28357E-04   -0.41667E-04 12952   0.204E-01    0.683E-02
DAV:   9    -0.387601126698E+03    0.31487E-04   -0.18004E-04 10392   0.139E-01    0.212E-02
DAV:  10    -0.387601114989E+03    0.11709E-04   -0.44895E-05  7640   0.832E-02
   1 F= -.38760111E+03 E0= -.38760111E+03  d E =-.552811E-35
